# Phonons of AgAu in DFT: NaCuAgAuO2

Calculated with VASP (r²SCAN+rVV10) and phonopy.

## The displacements

| Run | Atom | Displacement (Å) | Energy above the undisplaced cell (meV) | Restoring force over displacement (eV/Å²) | Electronic steps |
| --- | --- | --- | --- | --- | --- |
| 1 | Ag 1 | −0.0058 −0.0173 −0.0081 | 1.13 | 5.656 | 10 |
| 2 | Ag 1 | −0.0173 0.0058 0.0081 | 1.17 | 5.686 | 10 |
| 3 | Ag 1 | 0.0056 0.0111 −0.0157 | 1.19 | 5.913 | 10 |
| 4 | Au 27 | −0.0058 −0.0173 −0.0081 | 1.29 | 6.342 | 10 |
| 5 | Au 27 | −0.0173 0.0058 0.0081 | 1.29 | 6.348 | 10 |
| 6 | Au 27 | 0.0056 0.0111 −0.0157 | 1.26 | 6.247 | 10 |
| 7 | Ag 1 | 0.0058 0.0173 0.0081 | 1.14 | 5.644 | 10 |
| 8 | Ag 1 | 0.0173 −0.0058 −0.0081 | 1.14 | 5.708 | 10 |
| 9 | Ag 1 | −0.0056 −0.0111 0.0157 | 1.20 | 5.922 | 10 |
| 10 | Au 27 | 0.0058 0.0173 0.0081 | 1.28 | 6.370 | 10 |
| 11 | Au 27 | 0.0173 −0.0058 −0.0081 | 1.28 | 6.334 | 10 |
| 12 | Au 27 | −0.0056 −0.0111 0.0157 | 1.26 | 6.240 | 10 |

## The run that the report quotes

```
DAV:   4    -0.177729191733E+04    0.33122E-01   -0.20568E-01 25584   0.265E+00    0.416E-01
DAV:   5    -0.177729305168E+04   -0.11344E-02   -0.16266E-02 25904   0.836E-01    0.156E-01
DAV:   6    -0.177729343708E+04   -0.38540E-03   -0.15789E-03 29288   0.169E-01    0.740E-02
DAV:   7    -0.177729357065E+04   -0.13358E-03   -0.18469E-04 28632   0.609E-02    0.119E-02
DAV:   8    -0.177729358167E+04   -0.11021E-04   -0.10698E-05 16736   0.205E-02    0.625E-03
DAV:   9    -0.177729357994E+04    0.17317E-05   -0.23343E-06  9088   0.968E-03    0.249E-03
DAV:  10    -0.177729357978E+04    0.16121E-06   -0.11675E-06  8984   0.644E-03
   1 F= -.17772936E+04 E0= -.17772605E+04  d E =-.661992E-01
```

```
  FREE ENERGIE OF THE ION-ELECTRON SYSTEM (eV)
  ---------------------------------------------------
  free  energy   TOTEN  =     -1777.29357978 eV

  energy  without entropy=    -1777.22738062  energy(sigma->0) =    -1777.26048020
 POSITION                                       TOTAL-FORCE (eV/Angst)
 -----------------------------------------------------------------------------------
     -8.69339      0.00000     -6.10764         0.007289      0.002516     -0.011243
     -5.79560      0.00000     -6.10764        -0.003144     -0.003148     -0.001680
     -2.89780      0.00000     -6.10764        -0.000004      0.002001      0.000235
      0.00000      0.00000     -6.10764         0.001337      0.000125      0.000723
     -5.79560      2.89780     -2.03588         0.000063      0.000118     -0.000086
     -0.00000      0.00000    -10.17941        -0.014228      0.007282      0.015530
     -5.79560      2.89780     -6.10764         0.017325      0.013846      0.024785
     -2.89780      2.89780     -6.10764         0.001494     -0.000391     -0.000180
      0.00000      2.89780     -6.10764        -0.000835      0.000132      0.000118
     -5.79560      5.79560     -2.03588         0.000072      0.002298      0.000002
     -2.89780     -2.89780     -2.03588        -0.000135      0.000718      0.000764
     -8.69339     -0.00000      2.03588         0.001386      0.001366      0.000805
     -2.89780      5.79560     -6.10764        -0.001088      0.000114     -0.000042
     -0.00000      5.79560     -6.10764        -0.000063     -0.000526     -0.000667
     -2.89780     -0.00000     -2.03588         0.001116      0.000311     -0.000027
      0.00000     -0.00000     -2.03588         0.014891      0.014086      0.023751
     -8.69339     -5.79560     -2.03588        -0.012552      0.007606      0.015621
     -5.79560     -5.79560     -2.03588         0.000604      0.000492      0.000550
     -2.89780      2.89780     -2.03588        -0.001016      0.000233     -0.000675
     -2.89780     -5.79560     -6.10764        -0.002363     -0.005100     -0.002050
     -8.69339     -2.89780     -2.03588         0.006639      0.003141     -0.011300
     -5.79560     -2.89780     -2.03588        -0.001057      0.000702      0.000279
     -5.79560     -2.89780     -6.10764         0.001466      0.000530      0.000668
     -2.89780     -2.89780     -6.10764         0.000033      0.000340     -0.000123
     -8.69339     -0.00000     -2.03588        -0.001271      0.000328     -0.000965
     -5.79560     -0.00000     -2.03588        -0.000167     -0.001841     -0.000435
    -10.13651     -4.32936      0.00812        -0.036403     -0.111348     -0.050107
     -4.34670      1.44890     -8.14353         0.010924     -0.001934     -0.001596
     -1.44890      1.44890     -8.14353        -0.000706     -0.000811     -0.000068
     -7.24450      4.34670     -4.07176         0.000079      0.000332      0.000175
     -4.34670      4.34670     -4.07176        -0.000366     -0.002674     -0.001303
     -1.44890     -4.34670     -4.07176        -0.001061      0.035873     -0.001582
     -7.24449     -1.44890      0.00000         0.003917      0.003400     -0.000495
     -4.34670     -1.44890     -0.00000         0.000026     -0.000371      0.000856
      1.44890      4.34670     -8.14353         0.003079      0.003435     -0.000294
     -4.34670      7.24450     -4.07176        -0.000672      0.032367     -0.001130
     -1.44890     -1.44890     -4.07176        -0.000172     -0.003121     -0.001040
     -7.24450      1.44890      0.00000        -0.000582      0.000670      0.001122
     -4.34670      1.44890     -0.00000        -0.000787     -0.000397      0.000186
     -4.34670     -7.24450     -4.07176         0.011540     -0.001719     -0.001831
     -1.44890      1.44890     -4.07176         0.000549     -0.000862      0.000304
     -7.24450      4.34670      0.00000        -0.000433     -0.000621      0.001237
     -7.24450     -4.34670     -4.07176         0.000199     -0.000485      0.000242
     -4.34670     -4.34670     -4.07176        -0.002360      0.000904     -0.000151
     -1.44890      4.34670     -4.07176        -0.000340      0.000891      0.000038
     -1.44890     -4.34670     -8.14353         0.000057     -0.000150      0.000760
     -7.24449     -1.44890     -4.07176        -0.000003     -0.000002      0.000074
     -4.34670     -1.44890     -4.07176        -0.000296      0.000381     -0.000659
     -4.34670     -1.44890     -8.14353        -0.001736      0.000585     -0.000763
     -1.44890     -1.44890     -8.14353        -0.000194     -0.000182     -0.000095
     -7.24449      1.44890     -4.07176        -0.000536     -0.000370      0.001318
     -4.34670      1.44890     -4.07176         0.000483     -0.001067      0.000449
 -----------------------------------------------------------------------------------
    total drift:                               -0.000039     -0.000238     -0.000234
```

## Frequencies at the wave vectors that the supercell holds, in THz

(0.154, 0.192, 0.269): 1.27 1.75 2.41 3.27 3.53 4.48

(−0.077, 0.154, −0.385): 1.37 1.75 2.27 2.76 3.51 4.41

(0.231, 0.038, −0.346): 1.40 1.67 2.41 2.66 3.86 4.55

(−0.308, 0.115, −0.038): 1.54 1.94 2.68 3.30 4.05 4.18

(0.077, 0.346, −0.115): 1.60 2.01 2.61 3.29 4.03 4.42

(−0.154, 0.308, 0.231): 1.76 1.90 2.50 3.31 4.07 4.45

(0.000, −0.500, 0.500): 1.97 1.98 2.01 2.29 4.93 5.04

(0.462, 0.077, 0.308): 1.98 2.14 2.28 2.59 4.67 4.87

(−0.385, −0.231, 0.077): 2.18 2.39 2.71 3.70 4.08 4.50

(0.385, −0.269, 0.423): 2.21 2.37 2.79 3.62 4.38 4.51

(0.308, 0.385, −0.462): 2.26 2.48 2.98 3.82 4.29 4.43

(−0.231, 0.462, −0.154): 2.30 2.51 2.62 3.47 4.27 4.66

(0.462, −0.423, −0.192): 2.57 2.89 2.91 3.52 4.66 4.70

Further known sources of error: the form of the fit or interpolation.
